# The insertion of one atom for F1-1: Hf8GaMo4

Its self-consistent runs, the preliminary ones and those for corrections included. Energies and band edges depend on the cutoff and k-points, and different programs and functionals share no zero
| Program | Functional | Cutoff (eV) | Cell | Å³/atom | k-points | Energy (eV) | Pressure (GPa) | Largest force (eV/Å) |
| --- | --- | --- | --- | --- | --- | --- | --- | --- |
| VASP | r2scan+rvv10 | 600 | Hf16Mo8Ga3 | 19.545 | 7 | −1010.48457 | −0.209 | 0.3420 |
| VASP | r2scan+rvv10 (spin) | 600 | Hf16Mo8Ga3 | 19.545 | 7 | −1010.48457 | −0.202 | 0.3415 |
| VASP | r2scan+rvv10 (spin) | 600 | Hf16Mo8Ga3 | 19.545 | 7 | −1010.48457 | −0.203 | 0.3417 |
| VASP | r2scan+rvv10 | 600 | Hf16Mo8Ga3 | 19.535 | 7 | −1010.52649 | −0.006 | 0.0040 |
| VASP | r2scan+rvv10 | 600 | Hf16Mo8Ga3 | 19.535 | 18 | −1010.53337 | −0.091 | 0.0836 |
| VASP | r2scan+rvv10 | 600 | Hf16Mo8Ga2 | 19.583 | 7 | −998.68163 | −0.002 | 0.0025 |
| VASP | r2scan+rvv10 | 600 | Hf16Mo8Ga2 | 19.583 | 18 | −998.66058 | 0.001 | 0.1164 |
| VASP | r2scan+rvv10 (spin) | 500 | Hf4Ga2 | 19.522 | 9 | −214.81770 |  | 0.1199 |
| VASP | r2scan+rvv10 | 600 | Hf4Ga2 | 19.366 | 13 | −214.86836 | −0.094 | 0.0016 |
| VASP | r2scan+rvv10 (spin) | 500 | Hf4Ga2 | 19.366 | 27 | −214.85983 |  | 0.0186 |
| VASP | r2scan+rvv10 | 500 | Hf4Ga2 | 19.366 | 27 | −214.85984 |  | 0.0176 |
| VASP | r2scan+rvv10 | 600 | Hf4Ga2 | 19.366 | 46 | −214.87081 | −0.157 | 0.0031 |
| VASP | r2scan+rvv10 (spin) | 500 | Hf2Mo4 | 17.834 | 8 | −202.64188 |  | 0.0000 |
| VASP | r2scan+rvv10 | 600 | Hf2Mo4 | 17.786 | 8 | −202.68257 | 0.049 | 0.0000 |
| VASP | r2scan+rvv10 (spin) | 500 | Hf2Mo4 | 17.786 | 16 | −202.53816 |  | 0.0000 |
| VASP | r2scan+rvv10 | 500 | Hf2Mo4 | 17.786 | 16 | −202.53817 |  | 0.0000 |
| VASP | r2scan+rvv10 | 600 | Hf2Mo4 | 17.786 | 22 | −202.56406 | −0.095 | 0.0000 |
